# More states and competing phases in DFT: RbXeF3

DFT here is VASP in r²SCAN+rVV10.

S4, as DFT relaxed it:
P1; a 3.937, b 8.106, c 13.920, α 73.6, β 87.1, γ 90.0
Rb 0.276 0.601 0.386
Rb 0.750 0.250 0.600
Rb 0.756 0.756 0.582
Rb 0.302 0.103 0.393
Xe 0.653 0.478 0.126
Xe 0.692 0.870 0.857
Xe 0.196 0.374 0.848
Xe 0.133 0.980 0.127
F 0.793 0.858 0.376
F 0.252 0.997 0.598
F 0.253 0.506 0.593
F 0.789 0.348 0.392
F 0.654 0.658 0.201
F 0.702 0.684 0.787
F 0.212 0.194 0.773
F 0.110 0.166 0.197
F 0.164 0.800 0.051
F 0.179 0.545 0.930
F 0.682 0.052 0.930
F 0.649 0.303 0.048
Rb has 6 or 7 F at 2.74–3.05 Å; Xe has 2 F at 2.01–2.02 Å.

The relaxation of S4 on the coarser k-mesh, printed by the script:
step   energy/eV  volume/Å³  force/(eV/Å)  pressure/GPa  cycles
   1  -220.92469    430.099        0.4082         0.729      20
   2  -220.92004    421.545        0.4266         1.115      14
   3  -220.95832    427.207        0.1385         0.164      14
   4  -220.94085    422.134        0.1919        -0.038      22
   5  -220.96694    425.811        0.0499         0.008      18
   6  -220.96593    425.533        0.0664        -0.041      17
   7  -220.96851    425.584        0.0169         0.012      18

VASP's OSZICAR for S4, on the final 6×3×2 k-mesh:
       N       E                     dE             d eps       ncg     rms          rms(c)
DAV:   1    -0.223653298481E+03   -0.22365E+03   -0.89029E+00  6936   0.351E+01    0.221E+01
DAV:   2    -0.232234438536E+03   -0.85811E+01   -0.22410E+02  6472   0.672E+01    0.214E+01
DAV:   3    -0.224487889484E+03    0.77465E+01   -0.12676E+01  6424   0.302E+01    0.113E+01
DAV:   4    -0.221372376231E+03    0.31155E+01   -0.10767E+01  6144   0.239E+01    0.551E+00
DAV:   5    -0.221699988181E+03   -0.32761E+00   -0.10244E+00  6088   0.766E+00    0.447E+00
DAV:   6    -0.221128584394E+03    0.57140E+00   -0.66395E-01  6928   0.746E+00    0.456E+00
DAV:   7    -0.221074078129E+03    0.54506E-01   -0.29172E-01  6272   0.293E+00    0.353E+00
DAV:   8    -0.221025219681E+03    0.48858E-01   -0.56973E-02  6768   0.138E+00    0.724E+00
DAV:   9    -0.221002054810E+03    0.23165E-01   -0.20492E-02  6528   0.997E-01    0.185E+00
DAV:  10    -0.220981622695E+03    0.20432E-01   -0.16916E-02  6384   0.803E-01    0.919E-01
DAV:  11    -0.220978649404E+03    0.29733E-02   -0.73674E-03  6944   0.426E-01    0.182E+00
DAV:  12    -0.220975562102E+03    0.30873E-02   -0.22251E-03  7024   0.454E-01    0.932E-01
DAV:  13    -0.220970747677E+03    0.48144E-02   -0.11778E-02  6816   0.880E-01    0.122E+00
DAV:  14    -0.220970980442E+03   -0.23277E-03   -0.27355E-03  5736   0.375E-01    0.515E-01
DAV:  15    -0.220970934080E+03    0.46362E-04   -0.43648E-04  7216   0.103E-01    0.150E-01
DAV:  16    -0.220970797869E+03    0.13621E-03   -0.54547E-05  5280   0.691E-02    0.155E-01
DAV:  17    -0.220970502757E+03    0.29511E-03   -0.29988E-04  6200   0.154E-01    0.214E-01
DAV:  18    -0.220970468273E+03    0.34484E-04   -0.19387E-04  6312   0.776E-02    0.112E-01
DAV:  19    -0.220970469485E+03   -0.12116E-05   -0.26963E-05  4200   0.310E-02
   1 F= -.22097047E+03 E0= -.22097047E+03  d E =-.945440E-16

S13, as DFT relaxed it:
P1; a 3.935, b 8.086, c 14.135, α 75.6, β 89.9, γ 90.0
Rb 0.382 0.099 0.594
Rb 0.884 0.434 0.397
Rb 0.883 0.922 0.414
Rb 0.384 0.586 0.611
Xe 0.392 0.220 0.866
Xe 0.388 0.785 0.157
Xe 0.889 0.291 0.147
Xe 0.890 0.723 0.853
F 0.883 0.343 0.599
F 0.384 0.181 0.394
F 0.384 0.681 0.408
F 0.883 0.843 0.614
F 0.393 0.034 0.795
F 0.388 0.536 0.229
F 0.889 0.041 0.214
F 0.888 0.538 0.780
F 0.390 0.403 0.940
F 0.890 0.541 0.079
F 0.390 0.032 0.081
F 0.892 0.894 0.936
Rb has 6 or 7 F at 2.73–3.06 Å; Xe has 2 F at 2.01–2.03 Å.

The relaxation of S13 on the coarser k-mesh, printed by the script:
step   energy/eV  volume/Å³  force/(eV/Å)  pressure/GPa  cycles
   1  -220.76468    439.393         0.406         0.711      37
   2  -220.75954    430.654        0.4187         1.097      15
   3  -220.78788    438.704         0.135          0.06      21
   4  -220.79627    433.954        0.1366        -0.061      16
   5  -220.80274    436.319        0.0613         0.004      18
   6  -220.79316    438.313        0.0998         0.018      42
   7   -220.8058    436.037        0.0236         0.005      35
   8  -220.80528    435.442        0.0252         0.001      18
   9  -220.80625    435.617        0.0074         0.021      15

VASP's OSZICAR for S13, on the final 6×3×2 k-mesh:
       N       E                     dE             d eps       ncg     rms          rms(c)
DAV:   1    -0.220808410017E+03   -0.22081E+03   -0.12124E-04  5544   0.519E-02    0.310E-01
DAV:   2    -0.220808408182E+03    0.18351E-05   -0.32683E-06  3360   0.168E-02    0.295E-01
DAV:   3    -0.220808410943E+03   -0.27614E-05   -0.28309E-05  4712   0.783E-02    0.495E-02
DAV:   4    -0.220808407919E+03    0.30243E-05   -0.63146E-06  3040   0.480E-02    0.123E-02
DAV:   5    -0.220808405519E+03    0.24002E-05   -0.55251E-06  3368   0.347E-02
   1 F= -.22080841E+03 E0= -.22080841E+03  d E =-.414010E-24

S14, as DFT relaxed it:
P21/m; a 6.975, b 4.136, c 14.655, α 90.0, β 99.7, γ 90.0
Rb 2e 0.885 0.250 0.825
Rb 2e 0.288 0.250 0.006
Xe 2e 0.225 0.750 0.432
Xe 2e 0.667 0.250 0.268
F 2e 0.936 0.750 0.431
F 2e 0.964 0.250 0.288
F 2e 0.067 0.750 0.919
F 2e 0.624 0.750 0.737
F 2e 0.537 0.250 0.878
F 2e 0.513 0.750 0.429
Rb has 6 or 7 F at 2.67–2.95 Å; Xe has 2 F at 2.01–2.04 Å.

The relaxation of S14 on the coarser k-mesh, printed by the script:
step   energy/eV  volume/Å³  force/(eV/Å)  pressure/GPa  cycles
   1   -220.8531    421.576        0.4434         0.733      30
   2  -220.85346    413.185        0.4527         1.092      13
   3  -220.90615    415.584        0.0899         0.191      15
   4  -220.91008    417.474        0.0189        -0.047      18
   5  -220.91004    416.472         0.038        -0.049      21
   6  -220.91084     415.51         0.026          0.06      13
   7  -220.91153    416.715        0.0129             0      16

VASP's OSZICAR for S14, on the final 6×4×2 k-mesh:
       N       E                     dE             d eps       ncg     rms          rms(c)
DAV:   1    -0.225673347989E+03   -0.22567E+03   -0.77544E+00  8200   0.385E+01    0.254E+01
DAV:   2    -0.234521310591E+03   -0.88480E+01   -0.10666E+02  8152   0.647E+01    0.240E+01
DAV:   3    -0.225442906509E+03    0.90784E+01   -0.17900E+01  7672   0.319E+01    0.125E+01
DAV:   4    -0.221360822957E+03    0.40821E+01   -0.14955E+01  7370   0.263E+01    0.426E+00
DAV:   5    -0.221502869972E+03   -0.14205E+00   -0.11750E+00  7520   0.662E+00    0.730E+00
DAV:   6    -0.221495518686E+03    0.73513E-02   -0.90173E-02  8448   0.158E+00    0.622E+00
DAV:   7    -0.221443939870E+03    0.51579E-01   -0.12212E-02  9256   0.736E-01    0.567E+00
DAV:   8    -0.221099921071E+03    0.34402E+00   -0.20645E-01  8240   0.458E+00    0.224E+00
DAV:   9    -0.220984290480E+03    0.11563E+00   -0.18294E-01  7616   0.265E+00    0.131E+00
DAV:  10    -0.220947875263E+03    0.36415E-01   -0.66147E-02  8168   0.149E+00    0.995E-01
DAV:  11    -0.220943489869E+03    0.43854E-02   -0.75350E-03  8016   0.550E-01    0.126E+00
DAV:  12    -0.220921762490E+03    0.21727E-01   -0.14354E-02  8392   0.109E+00    0.192E+00
DAV:  13    -0.220917225550E+03    0.45369E-02   -0.98707E-03  7864   0.593E-01    0.245E+00
DAV:  14    -0.220913806058E+03    0.34195E-02   -0.28719E-03  8368   0.559E-01    0.342E+00
DAV:  15    -0.220913832793E+03   -0.26735E-04   -0.28428E-03  7952   0.312E-01    0.492E+00
DAV:  16    -0.220914167800E+03   -0.33501E-03   -0.50139E-04  8056   0.169E-01    0.578E+00
DAV:  17    -0.220914220237E+03   -0.52437E-04   -0.38737E-05  6824   0.357E-02    0.594E+00
DAV:  18    -0.220914146277E+03    0.73961E-04   -0.57666E-06  4008   0.298E-02    0.586E+00
DAV:  19    -0.220913226451E+03    0.91983E-03   -0.12200E-03  7984   0.346E-01    0.402E+00
DAV:  20    -0.220912952696E+03    0.27375E-03   -0.81054E-04  7904   0.197E-01    0.246E+00
DAV:  21    -0.220912680761E+03    0.27193E-03   -0.44937E-04  8264   0.203E-01    0.153E+00
DAV:  22    -0.220912560802E+03    0.11996E-03   -0.43052E-04  8496   0.192E-01    0.235E-01
DAV:  23    -0.220912556077E+03    0.47254E-05   -0.17276E-04  7768   0.956E-02    0.199E-01
DAV:  24    -0.220912553965E+03    0.21124E-05   -0.15384E-05  4720   0.358E-02
   1 F= -.22091255E+03 E0= -.22091255E+03  d E =-.305978E-21

S15, as DFT relaxed it:
Pm; a 6.862, b 3.979, c 15.959, α 90.0, β 93.3, γ 90.0
Rb 1a 0.245 0.000 0.185
Rb 1a 0.211 0.000 0.957
Rb 1b 0.729 0.500 0.054
Rb 1b 0.807 0.500 0.820
Xe 1b 0.788 0.500 0.569
Xe 1a 0.304 0.000 0.713
Xe 1b 0.754 0.500 0.294
Xe 1a 0.271 0.000 0.436
F 1b 0.495 0.500 0.569
F 1a 0.602 0.000 0.706
F 1a 0.862 0.000 0.161
F 1b 0.455 0.500 0.297
F 1b 0.047 0.500 0.293
F 1b 0.330 0.500 0.075
F 1b 0.082 0.500 0.570
F 1a 0.011 0.000 0.715
F 1a 0.564 0.000 0.434
F 1a 0.798 0.000 0.935
F 1b 0.194 0.500 0.842
F 1a 0.977 0.000 0.437
Rb has 5 or 7 F at 2.63–3.01 Å; Xe has 2 F at 2.01–2.06 Å.

The relaxation of S15 on the coarser k-mesh, printed by the script:
step   energy/eV  volume/Å³  force/(eV/Å)  pressure/GPa  cycles
   1  -220.75715    435.839        0.4469         0.723      22
   2  -220.74628    444.609         0.437          0.29      16
   3  -220.79479    433.118        0.0905         0.199      16
   4  -220.78247    433.282        0.2181        -0.189      16
   5  -220.80245    434.192         0.042        -0.003      16
   6  -220.80316    433.821        0.0564        -0.032      16
   7  -220.80477     434.18        0.0228         0.045      14
   8   -220.8058    434.947        0.0182        -0.029      16

VASP's OSZICAR for S15, on the final 6×4×2 k-mesh:
       N       E                     dE             d eps       ncg     rms          rms(c)
DAV:   1    -0.221023594098E+03   -0.22102E+03   -0.44486E+00  7936   0.233E+01    0.350E+00
DAV:   2    -0.220966312298E+03    0.57282E-01   -0.17530E+00  7928   0.913E+00    0.432E+00
DAV:   3    -0.220938298399E+03    0.28014E-01   -0.11879E-01  8592   0.210E+00    0.340E+00
DAV:   4    -0.220918439031E+03    0.19859E-01   -0.15854E-02  9320   0.730E-01    0.344E+00
DAV:   5    -0.220851709653E+03    0.66729E-01   -0.56847E-02  8440   0.215E+00    0.205E+00
DAV:   6    -0.220819154653E+03    0.32555E-01   -0.45408E-02  8048   0.163E+00    0.108E+00
DAV:   7    -0.220812660203E+03    0.64945E-02   -0.14378E-02  7640   0.726E-01    0.637E-01
DAV:   8    -0.220808537739E+03    0.41225E-02   -0.30173E-03  7888   0.446E-01    0.491E-01
DAV:   9    -0.220807516438E+03    0.10213E-02   -0.24228E-03  8152   0.381E-01    0.380E-01
DAV:  10    -0.220807013855E+03    0.50258E-03   -0.11582E-03  7816   0.261E-01    0.517E-01
DAV:  11    -0.220807084250E+03   -0.70395E-04   -0.55691E-04  7648   0.182E-01    0.682E-01
DAV:  12    -0.220806998941E+03    0.85309E-04   -0.18006E-04  8336   0.104E-01    0.602E-01
DAV:  13    -0.220807000826E+03   -0.18849E-05   -0.64768E-05  7480   0.519E-02    0.384E-01
DAV:  14    -0.220806998933E+03    0.18932E-05   -0.15824E-05  4904   0.277E-02
   1 F= -.22080700E+03 E0= -.22080700E+03  d E =-.171707E-22

S24, as DFT relaxed it:
Pmn21; a 4.015, b 15.856, c 6.871, α 90.0, β 90.0, γ 90.0
Rb 2a 0.500 0.185 0.271
Rb 2a 0.500 0.952 0.153
Xe 2a 0.000 0.566 0.782
Xe 2a 0.500 0.709 0.280
F 2a 0.000 0.568 0.489
F 2a 0.500 0.704 0.579
F 2a 0.000 0.069 0.246
F 2a 0.000 0.290 0.487
F 2a 0.500 0.162 0.654
F 2a 0.000 0.566 0.075
Rb has 5 or 7 F at 2.65–3.00 Å; Xe has 2 F at 2.01–2.05 Å.

The relaxation of S24 on the coarser k-mesh, printed by the script:
step   energy/eV  volume/Å³  force/(eV/Å)  pressure/GPa  cycles
   1   -220.7237    439.581         0.444         0.724      15
   2  -220.71603    430.836        0.4525         1.176      15
   3  -220.76041    439.196        0.1378         0.188      18
   4  -220.76912    436.745        0.0744        -0.025      16
   5  -220.77229    436.781        0.0264         0.025      12
   6   -220.7727    437.758        0.0381         0.051      15
   7  -220.77477    437.473        0.0126         0.032      15

VASP's OSZICAR for S24, on the final 6×4×2 k-mesh:
       N       E                     dE             d eps       ncg     rms          rms(c)
DAV:   1    -0.221058904660E+03   -0.22106E+03   -0.48385E+00  7936   0.246E+01    0.420E+00
DAV:   2    -0.220945707066E+03    0.11320E+00   -0.23714E+00  8048   0.106E+01    0.675E+00
DAV:   3    -0.220919917452E+03    0.25790E-01   -0.14890E-01  8232   0.239E+00    0.368E+00
DAV:   4    -0.220873672659E+03    0.46245E-01   -0.45968E-02  8832   0.131E+00    0.285E+00
DAV:   5    -0.220834052018E+03    0.39621E-01   -0.26775E-02  8376   0.129E+00    0.268E+00
DAV:   6    -0.220792448198E+03    0.41604E-01   -0.48063E-02  8576   0.186E+00    0.185E+00
DAV:   7    -0.220784303160E+03    0.81450E-02   -0.18558E-02  7712   0.883E-01    0.216E+00
DAV:   8    -0.220777535929E+03    0.67672E-02   -0.73328E-03  7536   0.696E-01    0.221E+00
DAV:   9    -0.220776035616E+03    0.15003E-02   -0.46868E-03  7976   0.431E-01    0.894E-01
DAV:  10    -0.220775790363E+03    0.24525E-03   -0.19340E-03  8624   0.240E-01    0.141E+00
DAV:  11    -0.220775744640E+03    0.45723E-04   -0.49159E-04  7984   0.137E-01    0.129E+00
DAV:  12    -0.220775579359E+03    0.16528E-03   -0.87899E-04  8248   0.216E-01    0.264E-01
DAV:  13    -0.220775575359E+03    0.39997E-05   -0.13933E-04  7680   0.685E-02    0.219E-01
DAV:  14    -0.220775572505E+03    0.28540E-05   -0.36374E-05  4928   0.402E-02
   1 F= -.22077557E+03 E0= -.22077557E+03  d E =-.176735E-15

S31, as DFT relaxed it:
P21/c; a 12.768, b 4.326, c 7.565, α 90.0, β 96.4, γ 90.0
Rb 4e 0.606 0.245 0.643
Xe 4e 0.142 0.170 0.967
F 4e 0.060 0.980 0.340
F 4e 0.783 0.308 0.408
F 4e 0.608 0.755 0.396
Rb has 7 F at 2.72–3.04 Å; Xe has 2 F at 2.02 Å.

The relaxation of S31 on the coarser k-mesh, printed by the script:
step   energy/eV  volume/Å³  force/(eV/Å)  pressure/GPa  cycles
   1  -220.83578    418.545        0.4061         0.745      17
   2  -220.83066     410.22        0.4225         1.187      16
   3  -220.87284    415.804        0.0877         0.162      17
   4   -220.8702    414.252        0.1073        -0.165      15
   5  -220.88341    415.337        0.0264         0.012      16
   6  -220.87706    415.433        0.0687        -0.137      15
   7  -220.88507    415.245        0.0117        -0.055      11

VASP's OSZICAR for S31, on the final 5×3×2 k-mesh:
       N       E                     dE             d eps       ncg     rms          rms(c)
DAV:   1    -0.224200140973E+03   -0.22420E+03   -0.10836E+01  4016   0.371E+01    0.210E+01
DAV:   2    -0.230186675869E+03   -0.59865E+01   -0.81970E+01  3576   0.635E+01    0.206E+01
DAV:   3    -0.223457725741E+03    0.67290E+01   -0.10461E+01  3808   0.267E+01    0.103E+01
DAV:   4    -0.220990921620E+03    0.24668E+01   -0.10135E+01  4040   0.265E+01    0.118E+01
DAV:   5    -0.221036682116E+03   -0.45760E-01   -0.14387E+00  3808   0.667E+00    0.164E+01
DAV:   6    -0.220976057364E+03    0.60625E-01   -0.55117E-01  3872   0.472E+00    0.588E+00
DAV:   7    -0.220920021074E+03    0.56036E-01   -0.11168E-01  4152   0.309E+00    0.234E+00
DAV:   8    -0.220914123822E+03    0.58973E-02   -0.21990E-02  3944   0.862E-01    0.293E+00
DAV:   9    -0.220903567055E+03    0.10557E-01   -0.10694E-02  4288   0.901E-01    0.482E+00
DAV:  10    -0.220923274310E+03   -0.19707E-01   -0.68472E-02  3872   0.217E+00    0.133E+01
DAV:  11    -0.220893985207E+03    0.29289E-01   -0.13069E-01  3784   0.314E+00    0.206E+00
DAV:  12    -0.220890352812E+03    0.36324E-02   -0.98653E-02  3936   0.252E+00    0.547E+00
DAV:  13    -0.220887311068E+03    0.30417E-02   -0.39829E-02  3824   0.141E+00    0.241E+00
DAV:  14    -0.220886300259E+03    0.10108E-02   -0.31504E-03  3976   0.463E-01    0.210E+00
DAV:  15    -0.220885201610E+03    0.10986E-02   -0.22763E-03  3720   0.371E-01    0.161E+00
DAV:  16    -0.220884980972E+03    0.22064E-03   -0.59894E-04  3816   0.133E-01    0.568E-01
DAV:  17    -0.220884888631E+03    0.92340E-04   -0.17426E-04  3928   0.112E-01    0.454E-01
DAV:  18    -0.220884793027E+03    0.95604E-04   -0.25659E-04  3552   0.134E-01    0.186E-01
DAV:  19    -0.220884784050E+03    0.89775E-05   -0.33705E-05  3056   0.403E-02    0.645E-03
DAV:  20    -0.220884786071E+03   -0.20213E-05   -0.77129E-06  1808   0.197E-02
   1 F= -.22088479E+03 E0= -.22088479E+03  d E =-.155451E-18

S43, as DFT relaxed it:
P1; a 4.332, b 11.332, c 12.934, α 79.9, β 90.0, γ 90.0
Rb 0.159 0.972 0.607
Rb 0.660 0.184 0.393
Rb 0.159 0.307 0.603
Rb 0.642 0.517 0.394
Rb 0.142 0.639 0.606
Rb 0.658 0.849 0.397
Xe 0.220 0.342 0.142
Xe 0.740 0.150 0.855
Xe 0.058 0.676 0.140
Xe 0.559 0.480 0.860
Xe 0.238 0.006 0.145
Xe 0.720 0.815 0.858
F 0.883 0.950 0.065
F 0.409 0.621 0.057
F 0.386 0.205 0.936
F 0.104 0.094 0.779
F 0.153 0.016 0.394
F 0.647 0.806 0.610
F 0.582 0.406 0.213
F 0.602 0.063 0.220
F 0.909 0.535 0.943
F 0.198 0.425 0.782
F 0.147 0.350 0.389
F 0.653 0.141 0.606
F 0.697 0.732 0.217
F 0.873 0.277 0.064
F 0.372 0.879 0.936
F 0.081 0.751 0.786
F 0.152 0.683 0.393
F 0.653 0.474 0.607
Rb has 7 F at 2.71–3.13 Å; Xe has 2 F at 2.02 Å.

The relaxation of S43 on the coarser k-mesh, printed by the script:
step   energy/eV  volume/Å³  force/(eV/Å)  pressure/GPa  cycles
   1  -331.19811    629.862        0.4014         0.726      13
   2  -331.19146    617.327        0.4177         1.158      24
   3  -331.25442     626.38        0.1069         0.167      13
   4  -331.25856    624.469        0.0633        -0.057      20
   5  -331.26451     625.03        0.0371        -0.018      15

VASP's OSZICAR for S43, on the final 5×2×2 k-mesh:
       N       E                     dE             d eps       ncg     rms          rms(c)
DAV:   1    -0.348889763999E+03   -0.34889E+03   -0.28278E+01  6008   0.585E+01    0.406E+01
DAV:   2    -0.366973852109E+03   -0.18084E+02   -0.18586E+02  5808   0.869E+01    0.373E+01
DAV:   3    -0.342068309557E+03    0.24906E+02   -0.51381E+01  5704   0.413E+01    0.200E+01
DAV:   4    -0.333035721916E+03    0.90326E+01   -0.23290E+01  5616   0.349E+01    0.882E+00
DAV:   5    -0.332374862826E+03    0.66086E+00   -0.31231E+00  5432   0.899E+00    0.617E+00
DAV:   6    -0.331611944800E+03    0.76292E+00   -0.11459E+00  5848   0.547E+00    0.716E+00
DAV:   7    -0.331518581109E+03    0.93364E-01   -0.43357E-01  5576   0.303E+00    0.534E+00
DAV:   8    -0.331391652951E+03    0.12693E+00   -0.17584E-01  5824   0.187E+00    0.123E+01
DAV:   9    -0.331333527554E+03    0.58125E-01   -0.10359E-01  5680   0.185E+00    0.236E+00
DAV:  10    -0.331344812878E+03   -0.11285E-01   -0.26725E-02  5704   0.102E+00    0.332E+00
DAV:  11    -0.331340208025E+03    0.46049E-02   -0.37458E-03  6624   0.312E-01    0.329E+00
DAV:  12    -0.331310736097E+03    0.29472E-01   -0.45313E-02  5896   0.108E+00    0.125E+00
DAV:  13    -0.331292887227E+03    0.17849E-01   -0.26134E-02  6112   0.890E-01    0.129E+00
DAV:  14    -0.331289044067E+03    0.38432E-02   -0.69818E-03  5568   0.421E-01    0.902E-01
DAV:  15    -0.331287976630E+03    0.10674E-02   -0.22410E-03  5456   0.319E-01    0.779E-01
DAV:  16    -0.331288574940E+03   -0.59831E-03   -0.29979E-03  6448   0.180E-01    0.317E+00
DAV:  17    -0.331288069716E+03    0.50522E-03   -0.44456E-04  5904   0.138E-01    0.211E+00
DAV:  18    -0.331287587978E+03    0.48174E-03   -0.64926E-04  6112   0.147E-01    0.116E+00
DAV:  19    -0.331287429944E+03    0.15803E-03   -0.59571E-04  5728   0.126E-01    0.414E-01
DAV:  20    -0.331287427887E+03    0.20572E-05   -0.64261E-05  4136   0.452E-02
   1 F= -.33128743E+03 E0= -.33128743E+03  d E =-.102309E-10

S48, as DFT relaxed it:
P1; a 4.392, b 10.623, c 10.851, α 61.3, β 89.5, γ 89.8
Rb 0.167 0.830 0.586
Rb 0.665 0.177 0.437
Rb 0.186 0.329 0.095
Rb 0.681 0.678 0.928
Xe 0.673 0.949 0.217
Xe 0.172 0.056 0.806
Xe 0.673 0.458 0.719
Xe 0.171 0.548 0.305
F 0.167 0.094 0.352
F 0.664 0.913 0.671
F 0.530 0.626 0.537
F 0.044 0.375 0.488
F 0.519 0.182 0.689
F 0.014 0.822 0.337
F 0.180 0.583 0.845
F 0.681 0.424 0.178
F 0.334 0.068 0.091
F 0.826 0.939 0.931
F 0.293 0.721 0.123
F 0.810 0.288 0.900
Rb has 6 F at 2.68–2.95 Å; Xe has 2 F at 2.01–2.03 Å.

The relaxation of S48 on the coarser k-mesh, printed by the script:
step   energy/eV  volume/Å³  force/(eV/Å)  pressure/GPa  cycles
   1  -220.65793     448.76        0.3828         0.675      12
   2  -220.64699    439.835        0.3926          1.09      18
   3  -220.69167    447.969         0.101         0.164      16
   4  -220.69385    446.867        0.0356         -0.03      26
   5  -220.69576    447.726        0.0337        -0.082      15
   6  -220.69656    446.996        0.0188        -0.023      17
   7  -220.69807    446.363        0.0265         0.063      26
   8   -220.7026    444.914        0.0702        -0.224      14
   9   -220.6905      442.4        0.3007        -0.418      14
  10   -220.7038    441.953        0.1298        -0.028      15
  11  -220.70336    444.863        0.1536         0.172      16
  12  -220.70842    444.053        0.0397         0.028      17
  13  -220.70888    443.572        0.0553         -0.02      16
  14  -220.70943    443.976        0.0357        -0.021      12
  15  -220.70965    444.785        0.0411        -0.005      28
  16  -220.71002    444.681        0.0212        -0.053      13
  17  -220.71013    443.984        0.0247         -0.06      13
  18  -220.71039    443.851        0.0173         0.041      15
  19   -220.7101    444.639        0.0305        -0.063      16
  20  -220.71053    444.213        0.0113        -0.047      20

VASP's OSZICAR for S48, on the final 5×3×3 k-mesh:
       N       E                     dE             d eps       ncg     rms          rms(c)
DAV:   1    -0.221113578584E+03   -0.22111E+03   -0.74565E+00  7424   0.229E+01    0.759E+00
DAV:   2    -0.220990756579E+03    0.12282E+00   -0.21783E+00  7760   0.101E+01    0.111E+01
DAV:   3    -0.220935829801E+03    0.54927E-01   -0.14763E-01  8048   0.227E+00    0.697E+00
DAV:   4    -0.220799726513E+03    0.13610E+00   -0.12972E-01  7864   0.197E+00    0.496E+00
DAV:   5    -0.220722025458E+03    0.77701E-01   -0.15603E-01  7424   0.289E+00    0.457E+00
DAV:   6    -0.220719809611E+03    0.22158E-02   -0.44104E-02  6648   0.125E+00    0.259E+00
DAV:   7    -0.220711875694E+03    0.79339E-02   -0.13869E-02  7208   0.734E-01    0.418E-01
DAV:   8    -0.220711438390E+03    0.43730E-03   -0.44878E-03  8080   0.346E-01    0.138E+00
DAV:   9    -0.220711527908E+03   -0.89518E-04   -0.10802E-03  8264   0.210E-01    0.128E-01
DAV:  10    -0.220711565889E+03   -0.37981E-04   -0.38352E-04  7864   0.107E-01    0.449E-01
DAV:  11    -0.220711566426E+03   -0.53684E-06   -0.15539E-04  6608   0.546E-02    0.428E-01
DAV:  12    -0.220711562373E+03    0.40532E-05   -0.38970E-05  5784   0.517E-02
   1 F= -.22071156E+03 E0= -.22071156E+03  d E =-.178414E-24

Xe, as DFT relaxed it:
Fm-3m; a 6.132, b 6.132, c 6.132, α 90.0, β 90.0, γ 90.0
Xe 4a 0.000 0.000 0.000
Xe has 12 neighbours at 4.34 Å.

The relaxation of Xe on the coarser k-mesh, printed by the script:
step  energy/eV  volume/Å³  force/(eV/Å)  pressure/GPa  cycles
   1  -23.40695     68.429             0        -0.374       8
   2  -23.41008     67.069             0        -0.356      10
   3  -23.42005     54.185             0          0.32       9
   4  -23.42239     59.394             0        -0.106      10
   5  -23.42321     58.222             0        -0.038      10
   6   -23.4232      56.96             0         0.053      10
   7  -23.42334     57.633             0         0.003      11

VASP's OSZICAR for Xe, on the final 9×9×9 k-mesh:
       N       E                     dE             d eps       ncg     rms          rms(c)
DAV:   1    -0.234237552394E+02   -0.23424E+02   -0.12434E-01  4080   0.118E+00    0.429E-01
DAV:   2    -0.234233705866E+02    0.38465E-03   -0.31033E-03  5272   0.168E-01    0.270E-01
DAV:   3    -0.234233450637E+02    0.25523E-04   -0.10988E-03  5536   0.832E-02    0.234E-02
DAV:   4    -0.234233386239E+02    0.64398E-05   -0.79077E-05  4736   0.243E-02    0.308E-02
DAV:   5    -0.234233411060E+02   -0.24820E-05   -0.71716E-06  5096   0.958E-03    0.337E-03
DAV:   6    -0.234233408426E+02    0.26338E-06   -0.99732E-08  4840   0.121E-03
   1 F= -.23423341E+02 E0= -.23423341E+02  d E =-.183393E-10

XeF3, as DFT relaxed it:
P21/c; a 6.305, b 7.263, c 6.189, α 90.0, β 92.5, γ 90.0
Xe 2a 0.000 0.500 0.500
Xe 2d 0.500 0.500 0.000
F 4e 0.824 0.190 0.836
F 4e 0.211 0.098 0.526
F 4e 0.495 0.413 0.698
Xe has 2 or 4 F at 1.97–2.02 Å.

The relaxation of XeF3 on the coarser k-mesh, printed by the script:
step   energy/eV  volume/Å³  force/(eV/Å)  pressure/GPa  cycles
   1  -138.23113    308.864        0.2793        -1.436       9
   2    -138.263    302.724        0.2771         -1.25      10
   3   -138.3134    292.238        0.2061        -0.752      10
   4  -138.33948    282.158        0.1472        -0.067      11
   5  -138.34893    282.301         0.069         0.091      10
   6  -138.35501    285.336        0.0596         0.047      10
   7  -138.35717    285.811         0.022        -0.154       9
   8  -138.35927    283.812         0.033        -0.004      10
   9  -138.35966    283.157        0.0066         0.003      10

VASP's OSZICAR for XeF3, on the final 4×4×3 k-mesh:
       N       E                     dE             d eps       ncg     rms          rms(c)
DAV:   1    -0.138412063854E+03   -0.13841E+03   -0.18331E+00  3944   0.129E+01    0.136E+00
DAV:   2    -0.138360691944E+03    0.51372E-01   -0.24045E-01  4800   0.434E+00    0.612E-01
DAV:   3    -0.138359514906E+03    0.11770E-02   -0.39361E-02  5080   0.101E+00    0.381E-01
DAV:   4    -0.138359924089E+03   -0.40918E-03   -0.81333E-03  4816   0.102E+00    0.146E-01
DAV:   5    -0.138359592461E+03    0.33163E-03   -0.10781E-03  5080   0.325E-01    0.321E-02
DAV:   6    -0.138359639486E+03   -0.47025E-04   -0.27588E-04  4296   0.906E-02    0.194E-02
DAV:   7    -0.138359650480E+03   -0.10995E-04   -0.88237E-06  2768   0.275E-02    0.711E-03
DAV:   8    -0.138359651473E+03   -0.99269E-06   -0.42761E-06  2520   0.187E-02
   1 F= -.13835965E+03 E0= -.13835965E+03  d E =-.339100E-29

XeF4, as DFT relaxed it:
P21/c; a 4.733, b 5.705, c 6.770, α 90.0, β 121.2, γ 90.0
Xe 2a 0.000 0.500 0.500
F 4e 0.426 0.664 0.634
F 4e 0.058 0.021 0.309
Xe has 4 F at 1.97 Å.

The relaxation of XeF4 on the coarser k-mesh, printed by the script:
step  energy/eV  volume/Å³  force/(eV/Å)  pressure/GPa  cycles
   1  -76.43802    170.072        0.2395        -1.824       9
   2  -76.45627    166.691        0.2516        -1.609      10
   3  -76.50477    159.171        0.1824         -0.78      10
   4  -76.51612    153.066        0.1045         0.264      10
   5  -76.52663    155.322        0.0708         0.113      11
   6  -76.52687    158.503        0.0981         0.069      11
   7  -76.53098    157.189        0.0157        -0.048       9
   8  -76.53081    156.421        0.0211        -0.021      10

VASP's OSZICAR for XeF4, on the final 5×4×4 k-mesh:
       N       E                     dE             d eps       ncg     rms          rms(c)
DAV:   1    -0.765749183663E+02   -0.76575E+02   -0.10489E+00  4140   0.131E+01    0.118E+00
DAV:   2    -0.765309857778E+02    0.43933E-01   -0.14955E-01  4992   0.421E+00    0.467E-01
DAV:   3    -0.765311113725E+02   -0.12559E-03   -0.22197E-02  5084   0.863E-01    0.283E-01
DAV:   4    -0.765313175461E+02   -0.20617E-03   -0.36491E-03  5272   0.823E-01    0.882E-02
DAV:   5    -0.765312143651E+02    0.10318E-03   -0.49978E-04  5696   0.256E-01    0.311E-02
DAV:   6    -0.765312454562E+02   -0.31091E-04   -0.66779E-05  4488   0.727E-02    0.970E-03
DAV:   7    -0.765312507312E+02   -0.52751E-05   -0.62013E-06  3432   0.236E-02    0.294E-03
DAV:   8    -0.765312488717E+02    0.18595E-05   -0.97903E-07  2176   0.132E-02
   1 F= -.76531249E+02 E0= -.76531249E+02  d E =-.270600E-18

Rb2XeF8, as DFT relaxed it:
Imm2; a 5.984, b 12.158, c 4.834, α 90.0, β 90.0, γ 90.0
Rb 4d 0.500 0.191 0.025
Xe 2a 0.000 0.000 0.280
F 8e 0.213 0.101 0.495
F 4d 0.000 0.152 0.071
F 4c 0.738 0.000 0.025
Rb has 10 F at 2.73–3.26 Å; Xe has 8 F at 2.00–2.11 Å.

The relaxation of Rb2XeF8 on the coarser k-mesh, printed by the script:
step  energy/eV  volume/Å³  force/(eV/Å)  pressure/GPa  cycles
   1  -95.83416    198.561        0.2934        -1.608       8
   2  -95.85208    194.613        0.2963        -1.232      13
   3  -95.89577    188.363        0.1358        -0.377      14
   4  -95.91933    183.866        0.0594         0.077      13
   5  -95.93472    179.509        0.0912         0.307      14
   6  -95.94411    175.811         0.089         0.405      14
   7   -95.9529    175.574        0.0745         0.137      13
   8  -95.96015    174.821        0.0297        -0.004      13
   9  -95.96169    175.681        0.0357        -0.158      14
  10  -95.96224    175.618        0.0234        -0.075      17
  11  -95.96242    175.845        0.0168         0.004      14

VASP's OSZICAR for Rb2XeF8, on the final 5×4×4 k-mesh:
       N       E                     dE             d eps       ncg     rms          rms(c)
DAV:   1    -0.959955081629E+02   -0.95996E+02   -0.14974E+00  4060   0.997E+00    0.910E+00
DAV:   2    -0.959602510997E+02    0.35257E-01   -0.25112E-01  5144   0.493E+00    0.246E+00
DAV:   3    -0.959625031466E+02   -0.22520E-02   -0.28567E-02  5952   0.106E+00    0.336E+00
DAV:   4    -0.959629277864E+02   -0.42464E-03   -0.24625E-03  5264   0.386E-01    0.185E+00
DAV:   5    -0.959630103962E+02   -0.82610E-04   -0.48589E-04  5584   0.204E-01    0.683E-01
DAV:   6    -0.959630289980E+02   -0.18602E-04   -0.52681E-05  5272   0.748E-02    0.213E-01
DAV:   7    -0.959630346916E+02   -0.56936E-05   -0.52945E-06  2968   0.294E-02    0.114E-01
DAV:   8    -0.959630391404E+02   -0.44488E-05   -0.46143E-06  2592   0.214E-02    0.378E-02
DAV:   9    -0.959630395895E+02   -0.44906E-06   -0.17664E-06  2216   0.192E-02
   1 F= -.95963040E+02 E0= -.95963040E+02  d E =-.920237E-18

RbXe3F7, as DFT relaxed it:
Ama2; a 9.637, b 9.716, c 10.448, α 90.0, β 90.0, γ 90.0
Rb 4a 0.000 0.000 0.922
Xe 4b 0.250 0.781 0.649
Xe 4a 0.000 0.000 0.392
Xe 4b 0.250 0.252 0.643
F 8c 0.451 0.311 0.614
F 4b 0.250 0.839 0.835
F 4b 0.750 0.282 0.464
F 4b 0.250 0.953 0.079
F 8c 0.125 0.096 0.701
Rb has 10 F at 2.76–3.24 Å; Xe has 2 to 12 F at 2.02–4.13 Å.

The relaxation of RbXe3F7 on the coarser k-mesh, printed by the script:
step   energy/eV  volume/Å³  force/(eV/Å)  pressure/GPa  cycles
   1  -235.27129    488.148        0.3427         0.968      12
   2  -235.26443    497.972        0.3534         0.673      12
   3  -235.29686    492.077        0.1544         0.055      16
   4  -235.31321    489.705        0.0802        -0.353      10
   5  -235.31392    483.614        0.0419         0.168      13
   6  -235.31783    487.098         0.039         0.167      19
   7  -235.31944    489.132        0.0188         0.027      15

VASP's OSZICAR for RbXe3F7, on the final 3×3×3 k-mesh:
       N       E                     dE             d eps       ncg     rms          rms(c)
DAV:   1    -0.235397405092E+03   -0.23540E+03   -0.40707E+00  2560   0.101E+01    0.801E+00
DAV:   2    -0.235337305382E+03    0.60100E-01   -0.53932E-01  2920   0.596E+00    0.229E+00
DAV:   3    -0.235330784652E+03    0.65207E-02   -0.56555E-02  3008   0.111E+00    0.138E+00
DAV:   4    -0.235324231467E+03    0.65532E-02   -0.14372E-02  3192   0.614E-01    0.298E+00
DAV:   5    -0.235321080211E+03    0.31513E-02   -0.11543E-02  2840   0.754E-01    0.253E-01
DAV:   6    -0.235320328312E+03    0.75190E-03   -0.34372E-03  2968   0.592E-01    0.427E-01
DAV:   7    -0.235320107860E+03    0.22045E-03   -0.83244E-04  2952   0.164E-01    0.367E-01
DAV:   8    -0.235320065803E+03    0.42057E-04   -0.28667E-04  3304   0.109E-01    0.438E-01
DAV:   9    -0.235320037916E+03    0.27886E-04   -0.87702E-05  2752   0.981E-02    0.237E-01
DAV:  10    -0.235320041779E+03   -0.38633E-05   -0.33107E-05  1928   0.289E-02
   1 F= -.23532004E+03 E0= -.23532004E+03  d E =-.579535E-24

RbF3, as DFT relaxed it:
P212121; a 4.324, b 6.844, c 9.425, α 90.0, β 90.0, γ 90.0
Rb 4a 0.070 0.987 0.126
F 4a 0.058 0.262 0.797
F 4a 0.050 0.575 0.069
F 4a 0.807 0.099 0.865
Rb has 10 F at 2.80–3.02 Å.

The relaxation of RbF3 on the coarser k-mesh, printed by the script:
step   energy/eV  volume/Å³  force/(eV/Å)  pressure/GPa  cycles
   1  -122.74058    288.559        0.0793        -0.664      12
   2  -122.75799    282.824        0.0757        -0.188      13
   3  -122.76508    279.753        0.0203         0.032      14
   4  -122.76533    278.949         0.011         0.067      14

VASP's OSZICAR for RbF3, on the final 5×4×3 k-mesh:
       N       E                     dE             d eps       ncg     rms          rms(c)
DAV:   1    -0.122757508826E+03   -0.12276E+03   -0.22612E+00  3824   0.130E+01    0.238E+00
DAV:   2    -0.122766666056E+03   -0.91572E-02   -0.22800E-01  5360   0.510E+00    0.242E+00
DAV:   3    -0.122763326933E+03    0.33391E-02   -0.37790E-02  5296   0.225E+00    0.163E+00
DAV:   4    -0.122764139456E+03   -0.81252E-03   -0.76305E-03  5256   0.630E-01    0.209E+00
DAV:   5    -0.122765782859E+03   -0.16434E-02   -0.42973E-03  4816   0.566E-01    0.187E+00
DAV:   6    -0.122765450754E+03    0.33210E-03   -0.45887E-03  4432   0.480E-01    0.198E+00
DAV:   7    -0.122765332743E+03    0.11801E-03   -0.14647E-03  5352   0.280E-01    0.175E-01
DAV:   8    -0.122765316775E+03    0.15968E-04   -0.93801E-05  4560   0.863E-02    0.133E-01
DAV:   9    -0.122765300080E+03    0.16694E-04   -0.23927E-05  3408   0.508E-02    0.161E-01
DAV:  10    -0.122765296080E+03    0.40001E-05   -0.93912E-06  2128   0.399E-02
   1 F= -.12276530E+03 E0= -.12276530E+03  d E =-.115905E-20
